# Inelastic neutron scattering: TiMn2Se4O2, polymorph S12

The nominal charges in TiMn2Se4O2 are Ti +4, Mn +4, Se -2 and O -2.

Inelastic neutron scattering of polymorph S12: peaks of a powder's coherent one-phonon spectrum at 20 K, from the learned potential's phonons, averaged over Q from 2 to 10 1/Å
A peak is a bin, 1.21 meV wide, that stands over three combined standard errors above the dip between it and any higher one. The search starts after the first bin that lies wholly above 0.1 THz, and at most the ten highest are listed.
| Energy (meV) | THz | S (fm² per meV and atom) | Standard error of S over ten batches of directions |
| --- | --- | --- | --- |
| 7.9 | 1.91 | 0.2332 | ±0.0019 |
| 11.5 | 2.79 | 0.1284 | ±0.0009 |
| 15.2 | 3.67 | 0.1406 | ±0.0022 |
| 20.0 | 4.84 | 0.1004 | ±0.0014 |
| 24.9 | 6.02 | 0.0782 | ±0.0012 |
| 32.2 | 7.78 | 0.0668 | ±0.0010 |
| 38.2 | 9.25 | 0.0385 | ±0.0009 |
| 49.2 | 11.89 | 0.0222 | ±0.0008 |
| 54.0 | 13.06 | 0.0230 | ±0.0010 |
| 78.3 | 18.94 | 0.0212 | ±0.0004 |

Limits and warnings
The bars cover the sampling alone. Incoherent scattering, absorption, scattering by several phonons and the modes' widths are left out, as is which Q and E an instrument can reach.
For Mn in S12 44% of the rms force isn't harmonic at 600 K, so that element's motion is rough from there.
No separate long-range electric term is added to the phonons, so the splitting of longitudinal from transverse optical modes is missing at Γ and rough near it.
The potential has no spins, and magnetic scattering is left out.

Wall time and hardware
The phonons, the pair distributions and the neutron spectra together, in the learned potential, for S12 (36 atoms in the cell): 38 s on one H100 and 20 CPU cores, both shared with up to five other calculations.
